# Charges and bonding: AlAg10B5Se6S8, polymorph F2

Calculated with VASP (r²SCAN+rVV10, r²SCAN and HSE06).

The nominal charges in AlAg10B5Se6S8 are Al +3, Ag +1, B +3, Se -2 and S -2.

Charges and bonding of AlAg10B5Se6S8 in polymorph F2
Structure: F2-1 (P1), 60 atoms, standing for 94% of the weight at 300 K
That share includes any other orderings that were assigned to it
Method: Bader basins of the density in r²SCAN with rVV10, by critic2

Bader charges (e) and basin volumes (Å³), as each element's mean (± is the change with lighter settings and to HSE06, and at least 0.01)
Al: +2.18 ± 0.02, nominal charge +3, volume 6.3
Ag: +0.35 ± 0.01, nominal charge +1, volume 20.3, sites from +0.26 to +0.41
B: +1.54 ± 0.01, nominal charge +3, volume 4.6, sites from +1.36 to +1.73
Se: -0.76 ± 0.01, nominal charge -2, volume 27.0, sites from -0.99 to -0.55
S: -1.11 ± 0.01, nominal charge -2, volume 24.4, sites from -1.27 to -0.99
Nominal charges are assumed with the formula, for every polymorph alike, and need not be this structure's oxidation states

Hirshfeld charges (e), as each element's mean
Al +0.19, Ag +0.16, B +0.02, Se -0.21, S -0.08

Least density on the line between neighbours (e/Å³), as a mean, with their mean distance and the ELF there
B–S: 0.95 at 1.86 Å, ELF 0.82
B–Se: 0.78 at 2.05 Å, ELF 0.90
Al–Se: 0.40 at 2.39 Å, ELF 0.87
Al–S: 0.39 at 2.31 Å, ELF 0.86
Ag–B: 0.34 at 2.40 Å, ELF 0.37
Ag–S: 0.33 at 2.65 Å, ELF 0.19
Ag–Se: 0.32 at 2.73 Å, ELF 0.21
Ag–Ag: 0.14 at 3.10 Å, ELF 0.10
Only the outer shell of Al and B counts in this ELF, which raises it beside those elements even where a bond is ionic. A high value there doesn't show covalent bonding.

Range of the smooth density's electrostatic energy at the nuclei, among each element's sites (eV; not core levels: no exchange, correlation or one-centre terms)
Al 0.04, Ag 0.73, B 0.42, Se 0.94, S 0.86

Wall time and hardware
Rough PBE steps, only to start the orbitals (for the charges), in VASP at 600 eV, 60 atoms of F2-1 (P1), 8 k-points, 348 bands: 848 s on 16 CPU cores (AMD EPYC)
r²SCAN+rVV10, self-consistent (for the charges), in VASP at 600 eV, 60 atoms of F2-1 (P1), 8 k-points, 348 bands: 1074 s on 16 CPU cores (AMD EPYC)
r²SCAN+rVV10, ELF of converged orbitals (for the charges), in VASP at 600 eV, 60 atoms of F2-1 (P1), 8 k-points, 348 bands: 29 s on 16 CPU cores (AMD EPYC)
Rough PBE steps, only to start the orbitals (for the charges' error bars), in VASP at 500 eV, 60 atoms of F2-1 (P1), 2 k-points, 346 bands: 163 s on 16 CPU cores (Intel(R) Xeon(R) Processor)
r²SCAN, self-consistent (for the charges' error bars), in VASP at 500 eV, 60 atoms of F2-1 (P1), 2 k-points, 346 bands: 182 s on 16 CPU cores (Intel(R) Xeon(R) Processor)
HSE06, self-consistent from converged r²SCAN orbitals (for the charges' error bars), in VASP at 500 eV, 60 atoms of F2-1 (P1), 2 k-points, 320 bands: 1847 s on 16 CPU cores (Intel(R) Xeon(R) Processor)
Bader basins in critic2, 60 atoms of F2-1 (P1), grid 144×216×216: 33.8 s with 16 CPU threads (AMD EPYC)
Hirshfeld charges in critic2, 60 atoms of F2-1 (P1), grid 144×216×216: 43.6 s with 16 CPU threads (AMD EPYC)
